# Thermal expansion and heat capacity: NaCr3Cl8O, polymorph F3

The nominal charges in NaCr3Cl8O are Na +1, Cr +3, Cl -1 and O -2.

Thermal expansion and heat capacity of polymorph F3, from harmonic phonons in the learned potential
Polymorph F3 is an ensemble of orderings. The values are for ordering S20 (P1, 26 atoms) and ordering F3-7 (P1, 52 atoms), which stand for 74% and 25% of its weight at 300 K, each for itself and for any uncalculated orderings that are assigned to it. Its values are their averages with those weights, scaled to add up to one, at every temperature, and a spread is their weighted standard deviation. Each is a periodic ordering, so disorder within a crystal isn't included.
| At 300 K | Value | Error bar | The bar covers | Spread among orderings |
| --- | --- | --- | --- | --- |
| Volume expansion, first order (10⁻⁶/K) | 65.9 | ±4.4 | supercell, mesh and strain; the two theories | 2.8 |
| Grüneisen parameter, αBV/Cv | 0.89 | ±0.06 | supercell, mesh and strain; the two theories | 0.06 |
| Cp (J/(K mol of atoms)) | 22.58 | ±0.04 | supercell, mesh and strain; the expansion's bar | 0.08 |
| Vibrational entropy (J/(K mol of atoms)) | 28.14 | ±0.01 | supercell, mesh and strain | 0.07 |
| Static bulk modulus (GPa) | 23.9 | ±0.1 | supercell, mesh and strain | 0.5 |
| Cp (J/(g K)) | 0.613 | ±0.001 | supercell, mesh and strain; the expansion's bar | 0.002 |
| Debye temperature of the hot limit, from the mean square frequency (K) | 492 | not calculated | nothing | 0 |

Linear expansion of ordering S20 at 300 K, to first order (10⁻⁶/K)
| Run | Along a | Along b | Along c | Least principal value | Middle | Greatest |
| --- | --- | --- | --- | --- | --- | --- |
| Main | 20.1 | 49.7 | 6.1 | −38.2 | 8.2 | 97.6 |
| Repeated with other settings | 20.0 | 50.1 | 4.8 | −37.1 | 8.4 | 95.5 |

Against temperature
| T (K) | Volume expansion, first order (10⁻⁶/K) | Volume expansion, quasi-harmonic over volume (10⁻⁶/K) | Cp, first order (J/(g K)) | Bulk modulus, quasi-harmonic over volume (GPa) |
| --- | --- | --- | --- | --- |
| 100 | 46.1 | 47.7 | 0.336 | 22.7 |
| 200 | 61.2 | 64.1 | 0.538 | 21.8 |
| 300 | 65.9 | none | 0.613 | none |

Sources of the error bar on the first-order volume expansion of ordering S20, added in quadrature
| Source | Arithmetic | Change (10⁻⁶/K) |
| --- | --- | --- |
| supercell, mesh and strain | 66.79 − 67.54 | −0.75 |
| the two theories | 72.35 − 67.54 | 4.81 |

Limits and warnings
Each error bar is the weighted mean of the orderings' own.
No bar covers anharmonicity beyond the quasi-harmonic level or the functional's error.
The potential has no spins, so magnetic order, its heat capacity and its coupling to the lattice are left out.
For Na in ordering S20 40% of the rms force isn't harmonic at 300 K, so that element's motion is rough from there.
For Na in ordering F3-7 44% of the rms force isn't harmonic at 300 K, so that element's motion is rough from there.
No separate long-range electric term is added to the phonons, so the splitting of longitudinal from transverse optical modes is missing at Γ and rough near it.
Values above room temperature assume that the phase survives.

Wall time and hardware
The relaxation and the phonons at rest, under strain and at each volume, with their tests, in the learned potential, for ordering S20 (26 atoms in the cell): 40 s on one H100 and 20 CPU cores, both shared with up to five other calculations.
The relaxation and the phonons at rest, under strain and at each volume, with their tests, in the learned potential, for ordering F3-7 (52 atoms in the cell): 22 s on one H100 and 20 CPU cores, both shared with up to five other calculations.
